# The study of a defect in HSE06 for F1-1: Na5Zn3CuSi3Se3Cl18

Its self-consistent runs, the preliminary ones and those for corrections included. Energies and band edges depend on the cutoff and k-points, and different programs and functionals share no zero. A gap that is reported also takes in k-points off these meshes
| Program | Functional | Cutoff (eV) | Cell | Å³/atom | k-points | Energy (eV) | Band edges on its mesh (eV) | Pressure (GPa) | Largest force (eV/Å) |
| --- | --- | --- | --- | --- | --- | --- | --- | --- | --- |
| Our DFT code | r2scan+rvv10 | 500 | Na5Cu1Zn3Si3Se3Cl18 | 25.262 | 10 | −61929.11468 | 3.2318 6.2224 | 0.059 | 0.0391 |
| Our DFT code | r2scan+rvv10 | 500 | Na5Cu1Zn3Si3Se3Cl18 | 25.351 | 10 | −61929.11719 | 3.2088 6.1906 | −0.000 | 0.0041 |
| Our DFT code | r2scan+rvv10 | 500 | Na5Cu1Zn3Si3Se3Cl18 | 25.351 | 30 | −61929.11730 | 3.2088 6.1906 | −0.000 | 0.0041 |
| Our DFT code | r2scan (the frozen core as stored) | 500 | Na5Cu1Zn3Si3Se3Cl18 | 25.351 | 10 | −61952.94587 | 3.2239 6.2505 | 0.576 | 0.0611 |
| Our DFT code | r2scan (the frozen core as stored) | 500 | Na5Cu1Zn3Si3Se3Cl18 | 25.351 | 30 | −61952.94597 | 3.2239 6.2504 | 0.576 | 0.0611 |
| Our DFT code | r2scan (the frozen core as stored) | 500 | Na5Cu1Zn3Si3Se3Cl18 | 25.351 | 30 | −61952.94597 | 3.2239 6.2504 |  |  |
| Our DFT code | hse06 (the frozen core as stored) | 500 | Na5Cu1Zn3Si3Se3Cl18 | 25.351 | 4 | −61819.35087 | 2.3263 6.4531 |  |  |
| Our DFT code | r2scan (the frozen core as stored) | 500 | Na5Cu1Zn3Si3Se3Cl18 | 25.351 | 16 | −61952.94599 | 3.2221 6.2504 | 0.576 | 0.0611 |
| VASP | r2scan | 330 | Na5Cu1Zn3Si3Se3Cl18 | 25.351 | 16 | −279.72213 |  | 0.456 | 0.0925 |
| VASP | r2scan+rvv10 | 330 | Na5Cu1Zn3Si3Se3Cl18 | 25.351 | 16 | −272.18689 |  | −0.126 | 0.0659 |
| Our DFT code | r2scan | 500 | Na5Cu1Zn3Si3Se3Cl18 | 25.351 | 10 | −61952.96881 | 3.2285 6.2604 | 0.616 | 0.0455 |
| Our DFT code | r2scan | 500 | Na5Cu1Zn3Si3Se3Cl18 | 25.351 | 30 | −61952.96891 | 3.2285 6.2604 | 0.616 | 0.0454 |
| Our DFT code | r2scan | 500 | Na5Cu1Zn3Si3Se3Cl18 | 25.351 | 10 | −61952.96881 | 3.2285 6.2604 |  |  |

Its other runs
| Program | Run | Functional | Cutoff or basis | Atoms | k-mesh | Charge | Energy (eV) | Levels round the gap (eV) |
| --- | --- | --- | --- | --- | --- | --- | --- | --- |
| VASP | supercell | pbesol | 300 eV | 66 | one point |  | −240.49133 | 1.307 1.312 4.285 4.457 |
| VASP | supercell | pbesol | 300 eV | 65 | one point | +1 | −238.19965 | 1.226 1.259 4.121 4.234 |
| VASP | supercell | pbesol | 300 eV | 65 | one point | +1 | −238.38191 | 1.221 1.323 3.935 4.274 |
| VASP | supercell | pbesol | 300 eV | 65 | one point | +1 | −238.14835 | 1.262 1.282 4.020 4.331 |
| VASP | supercell | pbesol | 300 eV | 65 | one point | -1 | −232.18073 | 1.406 2.119 4.144 4.279 |
| VASP | supercell | pbesol | 300 eV | 65 | one point | -1 | −232.17908 | 1.402 2.128 4.141 4.276 |
| VASP | supercell | pbesol | 300 eV | 65 | one point | -1 | −232.17874 | 1.404 2.145 4.145 4.279 |
| VASP | supercell | pbesol | 300 eV | 65 | one point |  | −234.79027 | 1.295 3.208 4.210 4.431; 1.246 1.308 3.535 4.226 |
| VASP | supercell | pbesol | 300 eV | 65 | one point |  | −234.89298 | 1.218 2.465 4.219 4.364; 1.153 1.219 3.289 4.235 |
| VASP | supercell | pbesol | 300 eV | 65 | one point |  | −234.78210 | 1.280 3.218 4.212 4.430; 1.237 1.294 3.542 4.228 |
| VASP | supercell | r2scan+rvv10 | 330 eV | 66 | one point |  | −544.39626 | 1.207 1.211 4.538 4.690 |
| VASP | supercell | r2scan+rvv10 | 330 eV | 65 | one point | +1 | −537.83777 | 1.140 1.227 4.130 4.482 |
| VASP | supercell | r2scan+rvv10 | 330 eV | 65 | one point | -1 | −531.85966 | 1.296 1.849 4.385 4.514 |
| VASP | supercell | r2scan+rvv10 | 330 eV | 65 | one point |  | −534.56696 | 1.116 2.109 4.463 4.594; 1.069 1.117 3.444 4.477 |
| VASP | supercell | pbesol | 300 eV | 66 | one point |  | −240.48601 | 1.298 1.310 4.284 4.452 |
| VASP | supercell | hse06 | 330 eV | 65 | one point | +1 | −271.92623 | 0.243 0.316 4.423 4.789 |
| VASP | supercell | hse06 | 330 eV | 66 | one point |  | −274.90135 | 0.284 0.287 4.823 5.006 |
| VASP | supercell | hse06 | 330 eV | 65 | one point |  | −268.56598 | 0.206 1.952 4.750 4.911; 0.183 0.211 3.677 4.768 |
| VASP | supercell | hse06 | 330 eV | 65 | one point | -1 | −265.81289 | 0.534 1.626 4.674 4.829 |
